# A swap for S10: K4TaNbVSbO12

Its self-consistent runs, the preliminary ones and those for corrections included. Energies and band edges depend on the cutoff and k-points, and different programs and functionals share no zero. A gap that is reported also takes in k-points off these meshes
| Program | Functional | Cutoff (eV) | Cell | Å³/atom | k-points | Energy (eV) | Band edges on its mesh (eV) | Pressure (GPa) | Largest force (eV/Å) |
| --- | --- | --- | --- | --- | --- | --- | --- | --- | --- |
| Our DFT code | r2scan+rvv10 | 500 | K12Ta3Nb3V3Sb3O36 | 12.349 | 10 | −110767.63343 | 8.1288 10.6721 | −0.201 | 0.0585 |
| Our DFT code | r2scan+rvv10 | 500 | K12Ta3Nb3V3Sb3O36 | 12.336 | 10 | −110767.63498 | 8.1425 10.6837 | −0.004 | 0.0049 |
| Our DFT code | r2scan+rvv10 | 500 | K12Ta3Nb3V3Sb3O36 | 12.336 | 42 | −110767.63618 | 8.1269 10.6838 | −0.003 | 0.0048 |
| Our DFT code | r2scan+rvv10 | 500 | K24Ta6Nb6V6Sb6O72 | 12.336 | 4 | −221533.90148 | 8.1521 10.2792 | 0.435 | 0.0131 |
| Our DFT code | r2scan+rvv10 (spin) | 500 | K24Ta6Nb6V6Sb6O72 | 12.336 | 4 | −221533.90148 | 8.1521 10.2792 | 0.435 | 0.0131 |
| Our DFT code | r2scan+rvv10 | 500 | K24Ta6Nb6V6Sb6O72 | 12.336 | 4 | −221535.27882 | 8.1030 10.6756 | −0.003 | 0.0137 |
| Our DFT code | r2scan+rvv10 (spin) | 500 | K24Ta6Nb6V6Sb6O72 | 12.336 | 4 | −221535.27882 | 8.1030 10.6756 | −0.003 | 0.0134 |
| Our DFT code | r2scan+rvv10 (spin) | 500 | K24Ta6Nb6V6Sb6O72 | 12.336 | 4 | −221535.27882 | 8.1030 10.6756 | −0.002 | 0.0134 |
| Our DFT code | r2scan+rvv10 | 500 | K24Ta6Nb6V6Sb6O72 | 12.336 | 4 | −221535.26978 | 8.1031 10.6842 | −0.005 | 0.0095 |
| Our DFT code | r2scan+rvv10 (spin) | 500 | K24Ta6Nb6V6Sb6O72 | 12.336 | 4 | −221535.26978 | 8.1031 10.6842 | −0.005 | 0.0096 |
| Our DFT code | r2scan+rvv10 (spin) | 500 | K24Ta6Nb6V6Sb6O72 | 12.336 | 4 | −221535.26978 | 8.1031 10.6842 | −0.005 | 0.0097 |
| Our DFT code | r2scan+rvv10 | 500 | K12Ta3Nb3V3Sb3O36 | 12.336 | 13 | −110767.63598 | 8.1141 10.6838 | −0.003 | 0.0048 |
| Our DFT code | r2scan+rvv10 | 500 | K12Ta3Nb3V3Sb3O36 | 12.336 | 10 | −110767.63498 | 8.1425 10.6837 |  |  |
| Our DFT code | r2scan+rvv10 | 500 | K12Ta3Nb3V3Sb3O36 | 12.336 | 7 | −110767.63483 | 8.1031 10.6837 | −0.003 | 0.0048 |
| Our DFT code | r2scan+rvv10 | 500 | K24Ta6Nb6V6Sb6O72 | 12.336 | 7 | −221535.28114 | 8.1152 10.6756 | −0.002 | 0.0132 |
| Our DFT code | r2scan+rvv10 | 500 | K24Ta6Nb6V6Sb6O72 | 12.336 | 7 | −221535.27210 | 8.1149 10.6842 | −0.005 | 0.0097 |
| Our DFT code | r2scan+rvv10 | 500 | K24Ta6Nb6V6Sb6O72 | 12.336 | 4 | −221535.26958 | 8.1033 10.6847 | −0.004 | 0.0131 |
